# A search for the first reaction for F1-1: Rb3Li2Tl2Ag2Sb9O27

Its self-consistent runs, the preliminary ones and those for corrections included. Energies and band edges depend on the cutoff and k-points, and different programs and functionals share no zero
| Program | Functional | Cutoff (eV) | Cell | Å³/atom | k-points | Energy (eV) | Pressure (GPa) | Largest force (eV/Å) |
| --- | --- | --- | --- | --- | --- | --- | --- | --- |
| VASP | r2scan+rvv10 (spin) | 500 | Li4Sb4O12 | 10.848 | 10 | −224.69783 |  | 0.0241 |
| VASP | r2scan+rvv10 | 600 | Li4Sb4O12 | 10.734 | 8 | −224.71576 | 0.009 | 0.0071 |
| VASP | r2scan+rvv10 | 600 | Li4Sb4O12 | 10.734 | 24 | −224.71937 | 0.138 | 0.0096 |
| VASP | r2scan+rvv10 (spin) | 500 | Rb2Sb2O6 | 16.749 | 8 | −134.83339 |  | 0.0420 |
| VASP | r2scan+rvv10 | 600 | Rb2Sb2O6 | 16.376 | 5 | −134.85540 | 0.080 | 0.0120 |
| VASP | r2scan+rvv10 | 600 | Rb2Sb2O6 | 16.376 | 35 | −134.85615 | 0.088 | 0.0104 |
| VASP | r2scan+rvv10 (spin) | 500 | Rb4Sb8O22 | 15.872 | 6 | −451.38309 |  | 0.0727 |
| VASP | r2scan+rvv10 | 600 | Rb4Sb8O22 | 15.664 | 4 | −451.41830 | 0.104 | 0.0286 |
| VASP | r2scan+rvv10 | 600 | Rb4Sb8O22 | 15.664 | 17 | −451.42134 | 0.107 | 0.0163 |
| VASP | r2scan+rvv10 (spin) | 500 | Tl4Sb4O16 | 12.644 | 8 | −435.24542 |  | 0.0970 |
| VASP | r2scan+rvv10 | 600 | Tl4Sb4O16 | 12.521 | 8 | −435.26666 | 0.024 | 0.0085 |
| VASP | r2scan+rvv10 | 600 | Tl4Sb4O16 | 12.521 | 25 | −435.28038 | 0.013 | 0.0082 |
| VASP | r2scan+rvv10 (spin) | 500 | Tl2Sb2O6 | 18.069 | 8 | −204.62091 |  | 0.0564 |
| VASP | r2scan+rvv10 | 600 | Tl2Sb2O6 | 17.316 | 5 | −204.64824 | 0.068 | 0.0053 |
| VASP | r2scan+rvv10 | 600 | Tl2Sb2O6 | 17.316 | 35 | −204.64903 | 0.048 | 0.0064 |
| VASP | r2scan+rvv10 (spin) | 500 | Ag4O4 | 13.552 | 18 | −99.57934 |  | 0.1103 |
| VASP | r2scan+rvv10 | 600 | Ag4O4 | 13.213 | 18 | −99.66036 | 0.029 | 0.0141 |
| VASP | r2scan+rvv10 | 600 | Ag4O4 | 13.213 | 82 | −99.67555 | 0.004 | 0.0161 |
| VASP | r2scan+rvv10 | 600 | Ag4O4 | 13.213 | 56 | −99.67621 | −0.002 | 0.0181 |
| VASP | r2scan+rvv10 (spin) | 500 | Ag12Sb2O12 | 14.337 | 6 | −359.56873 |  | 0.1782 |
| VASP | r2scan+rvv10 (spin) | 600 | Ag12Sb2O12 | 13.975 | 8 | −359.91261 | −0.034 | 0.0032 |
| VASP | r2scan+rvv10 | 500 | Ag12Sb2O12 | 13.975 | 9 | −359.64624 |  | 0.0503 |
| VASP | r2scan+rvv10 (spin) | 500 | Ag12Sb2O12 | 13.975 | 9 | −359.70897 |  | 0.0154 |
| VASP | r2scan+rvv10 (spin) | 500 | Ag12Sb2O12 | 13.975 | 9 | −359.70896 |  | 0.0139 |
| VASP | r2scan+rvv10 (spin) | 500 | Ag12Sb2O12 | 13.975 | 9 | −359.70896 |  | 0.0117 |
| VASP | r2scan+rvv10 (spin) | 500 | Ag12Sb2O12 | 13.975 | 9 | −359.70897 |  | 0.0144 |
| VASP | r2scan+rvv10 (spin) | 500 | Ag12Sb2O12 | 13.975 | 9 | −359.69988 |  | 0.0191 |
| VASP | r2scan+rvv10 (spin) | 500 | Ag12Sb2O12 | 13.972 | 14 | −359.67000 |  | 0.2306 |
| VASP | r2scan+rvv10 (spin) | 500 | Ag12Sb2O12 | 13.975 | 8 | −359.71055 |  | 0.0094 |
| VASP | r2scan+rvv10 (spin) | 500 | Ag12Sb2O12 | 13.972 | 14 | −359.67629 |  | 0.2575 |
| VASP | r2scan+rvv10 (spin) | 500 | Ag12Sb2O12 | 13.972 | 20 | −359.66920 |  | 0.2300 |
| VASP | r2scan+rvv10 (spin) | 500 | Ag12Sb2O12 | 13.972 | 20 | −359.67319 |  | 0.2564 |
| VASP | r2scan+rvv10 (spin) | 600 | Ag12Sb2O12 | 13.975 | 28 | −359.91816 | −0.102 | 0.0070 |
| VASP | r2scan+rvv10 (spin) | 500 | Ag4Sb4O12 | 13.680 | 3 | −269.12953 |  | 0.0133 |
| VASP | r2scan+rvv10 | 600 | Ag4Sb4O12 | 13.515 | 3 | −269.21688 | −0.019 | 0.0039 |
| VASP | r2scan+rvv10 | 600 | Ag4Sb4O12 | 13.515 | 8 | −269.22079 | 0.010 | 0.0029 |
| VASP | r2scan+rvv10 | 600 | Ag4Sb4O12 | 13.515 | 8 | −269.22079 | −0.011 | 0.0038 |
